# More states and competing phases in DFT: MgTiH2N

DFT here is VASP in r²SCAN+rVV10.

Mg2TiH2N2, as DFT relaxed it:
P2/c; a 9.073, b 3.004, c 5.206, α 90.0, β 101.1, γ 90.0
Mg 4g 0.220 0.254 0.490
Ti 2f 0.500 0.771 0.750
H 4g 0.117 0.750 0.623
N 4g 0.629 0.241 0.626
Mg has 6 H/N at 1.95–2.21 Å; Ti has 6 N at 2.02–2.14 Å; Ti–Ti contacts of 2.95–3.00 Å.

The relaxation of Mg2TiH2N2 on the coarser k-mesh, printed by the script:
step   energy/eV  volume/Å³  force/(eV/Å)  pressure/GPa  cycles
   1  -109.75645    139.817        0.1082         0.069      11
   2  -109.75119    137.033        0.0834         1.284      10
   3  -109.75915    139.266        0.0153         0.066      10

VASP's OSZICAR for Mg2TiH2N2, on the final 8×5×3 k-mesh:
       N       E                     dE             d eps       ncg     rms          rms(c)
DAV:   1    -0.111731969461E+03   -0.11173E+03   -0.71293E+00  6944   0.490E+01    0.755E+00
DAV:   2    -0.110032638700E+03    0.16993E+01   -0.55384E+00  6928   0.378E+01    0.377E+00
DAV:   3    -0.109790425698E+03    0.24221E+00   -0.10138E+00  7168   0.160E+01    0.754E-01
DAV:   4    -0.109777128959E+03    0.13297E-01   -0.18120E-01  7040   0.631E+00    0.762E-01
DAV:   5    -0.109764881751E+03    0.12247E-01   -0.60440E-02  6784   0.371E+00    0.211E-01
DAV:   6    -0.109765064868E+03   -0.18312E-03   -0.10295E-02  7192   0.794E-01    0.166E-01
DAV:   7    -0.109764599769E+03    0.46510E-03   -0.26546E-03  7072   0.653E-01    0.762E-02
DAV:   8    -0.109764651562E+03   -0.51793E-04   -0.10259E-03  7192   0.502E-01    0.698E-02
DAV:   9    -0.109764531601E+03    0.11996E-03   -0.24213E-04  6896   0.260E-01    0.355E-03
DAV:  10    -0.109764535658E+03   -0.40561E-05   -0.24315E-05  6072   0.375E-02
   1 F= -.10976454E+03 E0= -.10976454E+03  d E =-.105737E-35

Ti2H2N, as DFT relaxed it:
P-3m1; a 3.035, b 3.035, c 4.985, α 90.0, β 90.0, γ 120.0
Ti 2d 0.333 0.667 0.731
H 2d 0.333 0.667 0.112
N 1b 0.000 0.000 0.500
Ti has 7 H/N at 1.90–2.10 Å; Ti–Ti contacts of 2.89–3.04 Å.

The relaxation of Ti2H2N on the coarser k-mesh, printed by the script:
step  energy/eV  volume/Å³  force/(eV/Å)  pressure/GPa  cycles
   1  -51.50965     39.543         0.183         1.049       8
   2  -51.51205     39.819        0.0071         0.011       9
   3  -51.51629     39.819         0.093        -0.026       9
   4  -51.51688     39.772        0.0047         0.017      10

VASP's OSZICAR for Ti2H2N, on the final 13×13×7 k-mesh:
       N       E                     dE             d eps       ncg     rms          rms(c)
DAV:   1    -0.515862915300E+02   -0.51586E+02   -0.83157E-01 12136   0.175E+01    0.180E+00
DAV:   2    -0.515251700076E+02    0.61122E-01   -0.14377E-01 13912   0.864E+00    0.572E-01
DAV:   3    -0.515204063005E+02    0.47637E-02   -0.21659E-02 15568   0.267E+00    0.240E-01
DAV:   4    -0.515211221388E+02   -0.71584E-03   -0.14000E-03 11672   0.300E-01    0.114E-01
DAV:   5    -0.515213312394E+02   -0.20910E-03   -0.29019E-04 15024   0.226E-01    0.227E-02
DAV:   6    -0.515213344215E+02   -0.31822E-05   -0.23268E-05 13752   0.805E-02    0.552E-03
DAV:   7    -0.515213381136E+02   -0.36920E-05   -0.17438E-06  7576   0.247E-02    0.174E-03
DAV:   8    -0.515213376836E+02    0.42995E-06   -0.45610E-07  6712   0.174E-02
   1 F= -.51521338E+02 E0= -.51516879E+02  d E =-.891806E-02

MgTi2H2N2, as DFT relaxed it:
R3m; a 3.020, b 3.020, c 22.814, α 90.0, β 90.0, γ 120.0
Mg 3a 0.667 0.333 0.011
Ti 3a 0.667 0.333 0.238
Ti 3a 0.000 0.000 0.134
H 3a 0.667 0.333 0.102
H 3a 0.000 0.000 0.053
N 3a 0.000 0.000 0.290
N 3a 0.333 0.667 0.186
Mg has 6 H/N at 1.99–2.13 Å; Ti has 6 or 7 H/N at 1.85–2.12 Å; Ti–Ti contacts of 2.94–3.02 Å.

The relaxation of MgTi2H2N2 on the coarser k-mesh, printed by the script:
step  energy/eV  volume/Å³  force/(eV/Å)  pressure/GPa  cycles
   1  -67.40581      59.95        0.2791         0.341      10
   2  -67.40898     60.083        0.0189         0.008      12

VASP's OSZICAR for MgTi2H2N2, on the final 13×13×5 k-mesh:
       N       E                     dE             d eps       ncg     rms          rms(c)
DAV:   1    -0.675802812513E+02   -0.67580E+02   -0.19015E+00 22776   0.217E+01    0.262E+00
DAV:   2    -0.675440134785E+02    0.36268E-01   -0.24056E+00 25704   0.213E+01    0.285E+00
DAV:   3    -0.674189458826E+02    0.12507E+00   -0.16675E+00 27168   0.123E+01    0.924E-01
DAV:   4    -0.674085019122E+02    0.10444E-01   -0.10471E-01 26496   0.330E+00    0.276E-01
DAV:   5    -0.674098229233E+02   -0.13210E-02   -0.64485E-03 28992   0.859E-01    0.102E-01
DAV:   6    -0.674098951587E+02   -0.72235E-04   -0.59500E-04 25784   0.237E-01    0.354E-02
DAV:   7    -0.674099069356E+02   -0.11777E-04   -0.66171E-05 24376   0.105E-01    0.958E-03
DAV:   8    -0.674099068812E+02    0.54455E-07   -0.22776E-06 13648   0.293E-02
   1 F= -.67409907E+02 E0= -.67407938E+02  d E =-.393827E-02

MgTi4H2N4, as DFT relaxed it:
Pmn21; a 3.006, b 16.397, c 4.175, α 90.0, β 90.0, γ 90.0
Mg 2a 0.500 0.077 0.507
Ti 2a 0.000 0.546 0.985
Ti 2a 0.500 0.270 0.484
Ti 2a 0.000 0.362 0.985
Ti 2a 0.000 0.189 0.986
H 2a 0.500 0.985 0.189
H 2a 0.000 0.885 0.491
N 2a 0.500 0.823 0.984
N 2a 0.000 0.363 0.485
N 2a 0.000 0.727 0.485
N 2a 0.500 0.454 0.985
Mg has 6 H/N at 1.97–2.23 Å; Ti has 6 H/N at 1.93–2.15 Å; Ti–Ti contacts of 2.84–3.02 Å.

The relaxation of MgTi4H2N4 on the coarser k-mesh, printed by the script:
step   energy/eV  volume/Å³  force/(eV/Å)  pressure/GPa  cycles
   1  -245.67343     205.08         0.211         0.577      15
   2  -245.68325     205.42        0.0368         0.017      13
   3  -245.68936     205.42        0.1657        -0.019      15
   4  -245.69459    205.791        0.0366         0.016      13

VASP's OSZICAR for MgTi4H2N4, on the final 11×8×2 k-mesh:
       N       E                     dE             d eps       ncg     rms          rms(c)
DAV:   1    -0.245816303963E+03   -0.24582E+03   -0.51119E+00 20432   0.210E+01    0.272E+00
DAV:   2    -0.245884364838E+03   -0.68061E-01   -0.90087E-01 20880   0.150E+01    0.320E+00
DAV:   3    -0.245720897526E+03    0.16347E+00   -0.50929E-01 21744   0.943E+00    0.127E+00
DAV:   4    -0.245725003047E+03   -0.41055E-02   -0.20181E-01 22280   0.453E+00    0.104E+00
DAV:   5    -0.245709250548E+03    0.15752E-01   -0.55285E-02 21648   0.284E+00    0.359E-01
DAV:   6    -0.245711685859E+03   -0.24353E-02   -0.14799E-02 21528   0.132E+00    0.225E-01
DAV:   7    -0.245711363845E+03    0.32201E-03   -0.43461E-03 21408   0.911E-01    0.858E-02
DAV:   8    -0.245711463020E+03   -0.99176E-04   -0.15361E-03 21656   0.331E-01    0.397E-02
DAV:   9    -0.245711489435E+03   -0.26415E-04   -0.35714E-04 20888   0.181E-01    0.122E-02
DAV:  10    -0.245711496440E+03   -0.70053E-05   -0.89253E-05 13328   0.639E-02    0.621E-03
DAV:  11    -0.245711499530E+03   -0.30895E-05   -0.35316E-05 12480   0.543E-02
   1 F= -.24571150E+03 E0= -.24569459E+03  d E =-.338217E-01

MgTiHN, as DFT relaxed it:
Pm; a 5.209, b 3.011, c 16.783, α 90.0, β 96.3, γ 90.0
Mg 1a 0.543 0.000 0.663
Mg 1b 0.045 0.500 0.664
Mg 1a 0.914 0.000 0.823
Mg 1b 0.436 0.500 0.870
Mg 1b 0.165 0.500 0.064
Mg 1a 0.673 0.000 0.065
Ti 1b 0.939 0.500 0.357
Ti 1a 0.440 0.000 0.357
Ti 1a 0.822 0.000 0.498
Ti 1b 0.324 0.500 0.499
Ti 1a 0.054 0.000 0.211
Ti 1b 0.555 0.500 0.210
H 1b 0.486 0.500 0.999
H 1b 0.005 0.500 0.546
H 1a 0.509 0.000 0.547
H 1b 0.111 0.500 0.785
H 1a 0.236 0.000 0.893
H 1a 0.977 0.000 0.006
N 1a 0.746 0.000 0.284
N 1a 0.133 0.000 0.430
N 1b 0.631 0.500 0.430
N 1b 0.247 0.500 0.284
N 1a 0.364 0.000 0.140
N 1b 0.862 0.500 0.141
Mg has 1 to 6 H/N at 1.90–2.16 Å; Ti has 6 H/N at 1.91–2.13 Å; Ti–Ti contacts of 2.92–3.01 Å.

The relaxation of MgTiHN on the coarser k-mesh, printed by the script:
step   energy/eV  volume/Å³  force/(eV/Å)  pressure/GPa  cycles
   1   -212.6328    262.035        0.2207         0.139      13
   2  -212.61337    266.913        0.2225        -0.882      15
   3  -212.63642    261.285        0.1273         0.167      13
   4  -212.62222     263.66        0.2558        -0.445      14
   5  -212.64187    262.397        0.0305        -0.032      15
   6  -212.63319    262.397        0.0954        -0.021      14
   7   -212.6226    257.824         0.099         0.935      13
   8  -212.63509    261.647        0.0275         0.067      15

VASP's OSZICAR for MgTiHN, on the final 11×7×2 k-mesh:
       N       E                     dE             d eps       ncg     rms          rms(c)
DAV:   1    -0.213062713279E+03   -0.21306E+03   -0.56676E+00 14616   0.227E+01    0.348E+00
DAV:   2    -0.213593416342E+03   -0.53070E+00   -0.89488E+00 16144   0.214E+01    0.556E+00
DAV:   3    -0.212732622651E+03    0.86079E+00   -0.62534E+00 15064   0.166E+01    0.247E+00
DAV:   4    -0.212662800237E+03    0.69822E-01   -0.13172E+00 15744   0.562E+00    0.849E-01
DAV:   5    -0.212658796767E+03    0.40035E-02   -0.13349E-01 15432   0.250E+00    0.581E-01
DAV:   6    -0.212657904505E+03    0.89226E-03   -0.31510E-02 15824   0.185E+00    0.401E-01
DAV:   7    -0.212657330711E+03    0.57379E-03   -0.15241E-02 15984   0.104E+00    0.168E-01
DAV:   8    -0.212657178299E+03    0.15241E-03   -0.24022E-03 15808   0.566E-01    0.103E-01
DAV:   9    -0.212657055046E+03    0.12325E-03   -0.70224E-04 15784   0.290E-01    0.691E-02
DAV:  10    -0.212657051098E+03    0.39475E-05   -0.57910E-04 15952   0.260E-01    0.414E-02
DAV:  11    -0.212657034017E+03    0.17082E-04   -0.11865E-04 13536   0.146E-01    0.113E-02
DAV:  12    -0.212657032867E+03    0.11497E-05   -0.12809E-05  9200   0.457E-02
   1 F= -.21265703E+03 E0= -.21263508E+03  d E =-.439009E-01

MgTiN, as DFT relaxed it:
R3m; a 3.029, b 3.029, c 29.535, α 90.0, β 90.0, γ 120.0
Mg 3a 0.667 0.333 0.281
Mg 3a 0.333 0.667 0.190
Ti 3a 0.667 0.333 0.032
Ti 3a 0.000 0.000 0.110
N 3a 0.667 0.333 0.151
N 3a 0.333 0.667 0.069
Mg has 3 or 4 N at 2.11–3.99 Å; Ti has 3 or 6 N at 2.07–2.13 Å; Ti–Ti contacts of 2.89–3.03 Å.

The relaxation of MgTiN on the coarser k-mesh, printed by the script:
step  energy/eV  volume/Å³  force/(eV/Å)  pressure/GPa  cycles
   1  -63.20791     78.443        0.1724        -0.287      11
   2  -63.20987      78.24        0.0142         0.054      11

VASP's OSZICAR for MgTiN, on the final 13×13×4 k-mesh:
       N       E                     dE             d eps       ncg     rms          rms(c)
DAV:   1    -0.643203729266E+02   -0.64320E+02   -0.61765E+00 20712   0.358E+01    0.510E+00
DAV:   2    -0.637249529150E+02    0.59542E+00   -0.12834E+01 24056   0.351E+01    0.440E+00
DAV:   3    -0.632605085140E+02    0.46444E+00   -0.44847E+00 22600   0.221E+01    0.187E+00
DAV:   4    -0.632103732505E+02    0.50135E-01   -0.58766E-01 21648   0.641E+00    0.403E-01
DAV:   5    -0.632130312592E+02   -0.26580E-02   -0.17501E-02 21912   0.134E+00    0.254E-01
DAV:   6    -0.632127856471E+02    0.24561E-03   -0.45476E-03 22544   0.806E-01    0.111E-01
DAV:   7    -0.632128798721E+02   -0.94225E-04   -0.62514E-04 22176   0.262E-01    0.418E-02
DAV:   8    -0.632128380663E+02    0.41806E-04   -0.13719E-04 22160   0.159E-01    0.122E-02
DAV:   9    -0.632128398370E+02   -0.17707E-05   -0.23244E-05 19376   0.451E-02    0.452E-03
DAV:  10    -0.632128402692E+02   -0.43214E-06   -0.15797E-06 10872   0.196E-02
   1 F= -.63212840E+02 E0= -.63208916E+02  d E =-.784825E-02

MgTiN2, as DFT relaxed it:
R-3m; a 3.005, b 3.005, c 14.881, α 90.0, β 90.0, γ 120.0
Mg 3a 0.000 0.000 0.000
Ti 3b 0.333 0.667 0.167
N 6c 0.000 0.000 0.243
Mg has 6 N at 2.19 Å; Ti has 6 N at 2.08 Å; Ti–Ti contacts of 3.00 Å.

The relaxation of MgTiN2 on the coarser k-mesh, printed by the script:
step  energy/eV  volume/Å³  force/(eV/Å)  pressure/GPa  cycles
   1  -43.45621     39.392         0.182        -3.624      10
   2  -43.46393      38.79        0.0152         0.037       8

VASP's OSZICAR for MgTiN2, on the final 9×9×5 k-mesh:
       N       E                     dE             d eps       ncg     rms          rms(c)
DAV:   1    -0.448593823628E+02   -0.44859E+02   -0.91774E+00 11536   0.379E+01    0.681E+00
DAV:   2    -0.437235729744E+02    0.11358E+01   -0.82410E+00 12688   0.307E+01    0.393E+00
DAV:   3    -0.434807036885E+02    0.24287E+00   -0.18565E+00 13008   0.140E+01    0.753E-01
DAV:   4    -0.434675392334E+02    0.13164E-01   -0.86936E-02 12920   0.296E+00    0.279E-01
DAV:   5    -0.434686969110E+02   -0.11577E-02   -0.13296E-02 13056   0.111E+00    0.209E-01
DAV:   6    -0.434677853641E+02    0.91155E-03   -0.49647E-03 12488   0.769E-01    0.345E-02
DAV:   7    -0.434678093517E+02   -0.23988E-04   -0.21250E-04 12560   0.154E-01    0.891E-03
DAV:   8    -0.434678107860E+02   -0.14343E-05   -0.62651E-06 12080   0.236E-02    0.793E-03
DAV:   9    -0.434678091445E+02    0.16415E-05   -0.87814E-06 10952   0.394E-02    0.288E-03
DAV:  10    -0.434678092868E+02   -0.14228E-06   -0.52904E-07  6224   0.109E-02
   1 F= -.43467809E+02 E0= -.43467809E+02  d E =-.320878E-30

MgHN, as DFT relaxed it:
P6/m; a 11.475, b 11.475, c 3.678, α 90.0, β 90.0, γ 120.0
Mg 6j 0.417 0.134 0.000
Mg 6k 0.645 0.071 0.500
H 6j 0.809 0.057 0.000
H 6k 0.572 0.240 0.500
N 6j 0.730 0.075 0.000
N 6k 0.506 0.138 0.500
Mg has 4 N at 2.07–2.15 Å; H–N contacts of 1.02–1.03 Å.

The relaxation of MgHN on the coarser k-mesh, printed by the script:
step   energy/eV  volume/Å³  force/(eV/Å)  pressure/GPa  cycles
   1  -224.63369    431.685        0.1188        -1.535      12
   2  -224.68428    423.099        0.1122        -0.562      11
   3  -224.69513    419.473        0.0048        -0.053       9

VASP's OSZICAR for MgHN, on the final 6×3×3 k-mesh:
       N       E                     dE             d eps       ncg     rms          rms(c)
DAV:   1    -0.224757204422E+03   -0.22476E+03   -0.39744E+00  2960   0.120E+01    0.133E+00
DAV:   2    -0.224728181933E+03    0.29022E-01   -0.17123E-01  2608   0.152E+00    0.757E-01
DAV:   3    -0.224703218646E+03    0.24963E-01   -0.29488E-02  3064   0.119E+00    0.239E-01
DAV:   4    -0.224701182179E+03    0.20365E-02   -0.18349E-02  3136   0.490E-01    0.174E-01
DAV:   5    -0.224702320223E+03   -0.11380E-02   -0.26529E-03  2864   0.396E-01    0.590E-02
DAV:   6    -0.224703438496E+03   -0.11183E-02   -0.91051E-04  2672   0.136E-01    0.491E-02
DAV:   7    -0.224704760209E+03   -0.13217E-02   -0.61015E-04  2624   0.907E-02    0.270E-02
DAV:   8    -0.224705795930E+03   -0.10357E-02   -0.76020E-04  2392   0.691E-02    0.842E-03
DAV:   9    -0.224706085190E+03   -0.28926E-03   -0.19619E-04  2896   0.374E-02    0.639E-03
DAV:  10    -0.224706124760E+03   -0.39571E-04   -0.29830E-05  2212   0.189E-02    0.253E-03
DAV:  11    -0.224706137048E+03   -0.12287E-04   -0.83192E-06  2512   0.109E-02    0.840E-04
DAV:  12    -0.224706137466E+03   -0.41842E-06   -0.22235E-06  2008   0.640E-03
   1 F= -.22470614E+03 E0= -.22470614E+03  d E =-.984808E-18

Mg3H3N, as DFT relaxed it:
Pm-3m; a 4.175, b 4.175, c 4.175, α 90.0, β 90.0, γ 90.0
Mg 3d 0.000 0.500 0.000
H 3c 0.500 0.000 0.500
N 1a 0.000 0.000 0.000
Mg has 2 N at 2.09 Å.

The relaxation of Mg3H3N on the coarser k-mesh, printed by the script:
step  energy/eV  volume/Å³  force/(eV/Å)  pressure/GPa  cycles
   1  -35.35772     72.696             0         0.098       7
   2   -35.3578     72.777             0        -0.035       9

VASP's OSZICAR for Mg3H3N, on the final 6×6×6 k-mesh:
       N       E                     dE             d eps       ncg     rms          rms(c)
DAV:   1    -0.353624914112E+02   -0.35362E+02   -0.95719E-01  1488   0.416E+00    0.513E-01
DAV:   2    -0.353614606610E+02    0.10308E-02   -0.25734E-02  1840   0.658E-01    0.316E-01
DAV:   3    -0.353594188603E+02    0.20418E-02   -0.25507E-03  1456   0.196E-01    0.110E-01
DAV:   4    -0.353592732636E+02    0.14560E-03   -0.63422E-04  1632   0.110E-01    0.326E-02
DAV:   5    -0.353592854187E+02   -0.12155E-04   -0.44102E-05  1520   0.225E-02    0.902E-03
DAV:   6    -0.353592855149E+02   -0.96217E-07   -0.12514E-05  1824   0.207E-02
   1 F= -.35359286E+02 E0= -.35359286E+02  d E =-.903507E-14

MgTi3N4, as DFT relaxed it:
Cmmm; a 6.000, b 8.461, c 2.987, α 90.0, β 90.0, γ 90.0
Mg 2a 0.000 0.000 0.000
Ti 2b 0.500 0.000 0.000
Ti 4f 0.250 0.250 0.500
N 4h 0.258 0.000 0.500
N 4i 0.500 0.752 0.000
Mg has 6 N at 2.13–2.15 Å; Ti has 6 N at 2.08–2.12 Å; Ti–Ti contacts of 2.99–3.00 Å.

The relaxation of MgTi3N4 on the coarser k-mesh, printed by the script:
step  energy/eV  volume/Å³  force/(eV/Å)  pressure/GPa  cycles
   1  -99.49431      76.77        0.1824        -3.429       8
   2  -99.50724     75.763        0.0076         0.171      10
   3  -99.50717     75.811        0.0006         0.037      11

VASP's OSZICAR for MgTi3N4, on the final 11×7×7 k-mesh:
       N       E                     dE             d eps       ncg     rms          rms(c)
DAV:   1    -0.999450193233E+02   -0.99945E+02   -0.34956E+00 13872   0.337E+01    0.402E+00
DAV:   2    -0.995741675505E+02    0.37085E+00   -0.21636E+00 14224   0.247E+01    0.204E+00
DAV:   3    -0.995077164061E+02    0.66451E-01   -0.34929E-01 14192   0.113E+01    0.857E-01
DAV:   4    -0.995000955468E+02    0.76209E-02   -0.47892E-02 14352   0.375E+00    0.337E-01
DAV:   5    -0.995014078073E+02   -0.13123E-02   -0.99081E-03 14736   0.103E+00    0.852E-02
DAV:   6    -0.995013036496E+02    0.10416E-03   -0.87323E-04 14576   0.447E-01    0.381E-02
DAV:   7    -0.995013251362E+02   -0.21487E-04   -0.30093E-04 14576   0.171E-01    0.150E-02
DAV:   8    -0.995013218493E+02    0.32869E-05   -0.23692E-05 13096   0.627E-02    0.407E-03
DAV:   9    -0.995013218303E+02    0.18997E-07   -0.17042E-06  9192   0.230E-02
   1 F= -.99501322E+02 E0= -.99494451E+02  d E =-.137419E-01

MgTi5N6, as DFT relaxed it:
C2/m; a 5.178, b 8.957, c 5.181, α 90.0, β 109.5, γ 90.0
Mg 2a 0.000 0.000 0.000
Ti 4h 0.500 0.663 0.500
Ti 4g 0.500 0.834 0.000
Ti 2d 0.500 0.000 0.500
N 8j 0.748 0.832 0.746
N 4i 0.749 0.000 0.248
Mg has 6 N at 2.11–2.13 Å; Ti has 6 N at 2.10–2.13 Å; Ti–Ti contacts of 2.92–3.02 Å.

The relaxation of MgTi5N6 on the coarser k-mesh, printed by the script:
step   energy/eV  volume/Å³  force/(eV/Å)  pressure/GPa  cycles
   1   -155.4589    114.637        0.3601        -3.299      13
   2  -155.49103    113.173         0.099         0.145      12
   3  -155.49158    113.216        0.0156         0.089      12

VASP's OSZICAR for MgTi5N6, on the final 8×8×7 k-mesh:
       N       E                     dE             d eps       ncg     rms          rms(c)
DAV:   1    -0.155648628954E+03   -0.15565E+03   -0.36634E+00 28708   0.258E+01    0.270E+00
DAV:   2    -0.155611197619E+03    0.37431E-01   -0.10170E+00 28724   0.176E+01    0.247E+00
DAV:   3    -0.155496952043E+03    0.11425E+00   -0.31028E-01 29916   0.940E+00    0.751E-01
DAV:   4    -0.155500905168E+03   -0.39531E-02   -0.57579E-02 29532   0.316E+00    0.469E-01
DAV:   5    -0.155500733317E+03    0.17185E-03   -0.15273E-02 29276   0.192E+00    0.250E-01
DAV:   6    -0.155501260520E+03   -0.52720E-03   -0.44434E-03 29796   0.831E-01    0.681E-02
DAV:   7    -0.155501397463E+03   -0.13694E-03   -0.12380E-03 29284   0.374E-01    0.311E-02
DAV:   8    -0.155501414220E+03   -0.16758E-04   -0.29561E-04 29628   0.186E-01    0.834E-03
DAV:   9    -0.155501422231E+03   -0.80104E-05   -0.82281E-05 19220   0.730E-02    0.346E-03
DAV:  10    -0.155501424900E+03   -0.26692E-05   -0.28429E-05 17028   0.533E-02
   1 F= -.15550142E+03 E0= -.15549209E+03  d E =-.186647E-01
